# More states and competing phases in DFT: BaSrV3PbO9

DFT here is VASP in r²SCAN+rVV10.

S23, as DFT relaxed it:
P-1; a 5.486, b 9.481, c 13.425, α 89.8, β 89.9, γ 89.9
Ba 2i 0.250 0.915 0.916
Ba 2i 0.751 0.416 0.417
Sr 2i 0.750 0.751 0.250
Sr 2i 0.750 0.082 0.584
V 2i 0.250 0.251 0.999
V 2i 0.249 0.580 0.834
V 2i 0.250 0.587 0.333
V 2i 0.250 0.914 0.169
V 2i 0.750 0.754 0.499
V 2i 0.750 0.081 0.335
Pb 2i 0.251 0.250 0.249
Pb 2i 0.251 0.580 0.084
O 2i 0.998 0.672 0.415
O 2i 0.497 0.495 0.752
O 2i 0.500 0.672 0.415
O 2i 0.999 0.494 0.752
O 2i 0.250 0.087 0.084
O 2i 0.249 0.414 0.917
O 2i 0.499 0.832 0.088
O 2i 0.001 0.832 0.087
O 2i 0.250 0.752 0.253
O 2i 0.998 0.338 0.084
O 2i 0.499 0.338 0.084
O 2i 0.750 0.250 0.252
O 2i 0.001 0.997 0.253
O 2i 0.498 0.998 0.253
O 2i 0.749 0.584 0.586
O 2i 0.750 0.918 0.416
O 2i 0.502 0.838 0.581
O 2i 0.999 0.839 0.581
Ba has 12 O at 2.72–2.79 Å; Sr has 12 O at 2.68–2.75 Å; V has 6 O at 1.89–1.99 Å; Pb has 12 O at 2.66–2.80 Å.

The relaxation of S23 on the coarser k-mesh, printed by the script:
step   energy/eV  volume/Å³  force/(eV/Å)  pressure/GPa  cycles
   1  -973.19846    704.525        0.4313         1.149      28
   2  -973.30296    705.521         0.179         0.077      32
   3  -973.31756    704.311        0.1715        -0.383      17
   4  -973.42164    699.767        0.3971        -0.146      20
   5  -973.46826    695.949        0.3142         0.578      18
   6  -973.49591    699.127        0.1494        -0.184      23
   7  -973.50781    699.103        0.1116        -0.144      19
   8  -973.51708    697.131         0.132         0.295      20
   9  -973.52827    698.457         0.103        -0.044      23
  10  -973.53377    698.467        0.0651        -0.017      23
  11  -973.53256    698.148        0.1049          0.08      21
  12  -973.53522    698.384        0.0798         0.033      29
  13  -973.53659    698.375        0.0256        -0.012      21
  14  -973.45383    698.375        0.1781         0.025      31
  15  -973.42271    697.735        0.2331         0.149      19
  16  -973.46732    698.315        0.1079        -0.007      23
  17  -973.46633    698.243        0.1184             0      20
  18  -973.47294    698.251         0.033        -0.025      21

VASP's OSZICAR for S23, on the final 6×4×3 k-mesh:
       N       E                     dE             d eps       ncg     rms          rms(c)
DAV:   1     0.159508370325E+05    0.15951E+05   -0.21059E+05 52752   0.251E+03
DAV:   2     0.375752864542E+04   -0.12193E+05   -0.11619E+05 63816   0.127E+03
DAV:   3     0.125452994180E+03   -0.36321E+04   -0.33914E+04 86472   0.785E+02
DAV:   4    -0.953511316269E+03   -0.10790E+04   -0.99299E+03 96636   0.514E+02
DAV:   5    -0.125435618036E+04   -0.30084E+03   -0.28950E+03 97104   0.283E+02
DAV:   6    -0.132322246335E+04   -0.68866E+02   -0.67386E+02 98496   0.158E+02    0.860E+01
DAV:   7    -0.100100690637E+04    0.32222E+03   -0.27417E+02 90480   0.116E+02    0.495E+01
DAV:   8    -0.977329590111E+03    0.23677E+02   -0.34442E+02 94080   0.884E+01    0.471E+01
DAV:   9    -0.975508754137E+03    0.18208E+01   -0.85658E+01 89364   0.772E+01    0.348E+01
DAV:  10    -0.975163008172E+03    0.34575E+00   -0.10522E+01 97560   0.197E+01    0.329E+01
DAV:  11    -0.974826490367E+03    0.33652E+00   -0.20023E+00 95796   0.799E+00    0.315E+01
DAV:  12    -0.974861920930E+03   -0.35431E-01   -0.17645E+00 92520   0.972E+00    0.283E+01
DAV:  13    -0.974261504761E+03    0.60042E+00   -0.11468E+01 89640   0.286E+01    0.218E+01
DAV:  14    -0.974012484926E+03    0.24902E+00   -0.13429E+00 95244   0.734E+00    0.204E+01
DAV:  15    -0.973818163609E+03    0.19432E+00   -0.75748E-01 95988   0.598E+00    0.139E+01
DAV:  16    -0.973453983599E+03    0.36418E+00   -0.44203E-01 94560   0.624E+00    0.744E+00
DAV:  17    -0.973436627200E+03    0.17356E-01   -0.19153E-01 96792   0.282E+00    0.550E+00
DAV:  18    -0.973467287101E+03   -0.30660E-01   -0.58663E-02 95196   0.201E+00    0.459E+00
DAV:  19    -0.973506411792E+03   -0.39125E-01   -0.83518E-02 95592   0.228E+00    0.374E+00
DAV:  20    -0.973511966741E+03   -0.55549E-02   -0.47070E-02 96048   0.164E+00    0.298E+00
DAV:  21    -0.973512407762E+03   -0.44102E-03   -0.90950E-02 95052   0.214E+00    0.174E+00
DAV:  22    -0.973515831187E+03   -0.34234E-02   -0.37838E-02 96888   0.129E+00    0.197E+00
DAV:  23    -0.973508365689E+03    0.74655E-02   -0.23202E-02 95988   0.162E+00    0.723E-01
DAV:  24    -0.973512702405E+03   -0.43367E-02   -0.20856E-02 96048   0.774E-01    0.781E-01
DAV:  25    -0.973513600108E+03   -0.89770E-03   -0.78523E-03 95004   0.763E-01    0.287E-01
DAV:  26    -0.973514764613E+03   -0.11645E-02   -0.37800E-03 95112   0.378E-01    0.296E-01
DAV:  27    -0.973514875301E+03   -0.11069E-03   -0.12047E-03 86904   0.297E-01    0.135E-01
DAV:  28    -0.973515025362E+03   -0.15006E-03   -0.36792E-04 81216   0.134E-01    0.106E-01
DAV:  29    -0.973515078354E+03   -0.52993E-04   -0.39371E-04 76788   0.198E-01    0.131E-01
DAV:  30    -0.973515065178E+03    0.13177E-04   -0.20220E-04 58836   0.145E-01    0.623E-02
DAV:  31    -0.973515092928E+03   -0.27750E-04   -0.94163E-05 50424   0.761E-02    0.345E-02
DAV:  32    -0.973515105476E+03   -0.12548E-04   -0.37963E-05 40428   0.784E-02
   1 F= -.97351511E+03 E0= -.97347294E+03  d E =-.843347E-01  mag=    12.0007

V2O3, as DFT relaxed it:
C2/c; a 8.702, b 4.911, c 5.500, α 90.0, β 122.3, γ 90.0
V 8f 0.906 0.749 0.958
O 4e 0.000 0.062 0.250
O 8f 0.842 0.408 0.743
V has 6 O at 1.95–2.07 Å; V–V contacts of 2.71–2.86 Å.

The relaxation of V2O3 on the coarser k-mesh, printed by the script:
step   energy/eV  volume/Å³  force/(eV/Å)  pressure/GPa  cycles
   1   -124.8819    100.547        0.1062        -2.797      29
   2  -124.89553     99.318        0.0451        -0.022      13
   3   -124.8958     99.289        0.0087         0.035      15

VASP's OSZICAR for V2O3, on the final 8×8×7 k-mesh:
       N       E                     dE             d eps       ncg     rms          rms(c)
DAV:   1     0.249892967986E+04    0.24989E+04   -0.43476E+04 62024   0.232E+03
DAV:   2     0.305421613756E+03   -0.21935E+04   -0.21269E+04 74883   0.130E+03
DAV:   3    -0.109852835498E+03   -0.41527E+03   -0.38990E+03101446   0.675E+02
DAV:   4    -0.179134170085E+03   -0.69281E+02   -0.64741E+02102261   0.285E+02
DAV:   5    -0.188363534080E+03   -0.92294E+01   -0.88311E+01104088   0.973E+01
DAV:   6    -0.189910197363E+03   -0.15467E+01   -0.14721E+01103672   0.339E+01    0.352E+01
DAV:   7    -0.127197009751E+03    0.62713E+02   -0.47054E+01 92232   0.105E+02    0.188E+01
DAV:   8    -0.123769973576E+03    0.34270E+01   -0.59169E+01 99448   0.920E+01    0.166E+01
DAV:   9    -0.123646656988E+03    0.12332E+00   -0.72537E+00 99288   0.489E+01    0.135E+01
DAV:  10    -0.123432258952E+03    0.21440E+00   -0.92438E-01104368   0.878E+00    0.138E+01
DAV:  11    -0.125783548411E+03   -0.23513E+01   -0.63114E+00 98112   0.392E+01    0.762E+00
DAV:  12    -0.125334310822E+03    0.44924E+00   -0.83935E-01103904   0.123E+01    0.546E+00
DAV:  13    -0.124853154054E+03    0.48116E+00   -0.26076E+00104664   0.176E+01    0.171E+00
DAV:  14    -0.124895152150E+03   -0.41998E-01   -0.24888E-01106608   0.508E+00    0.168E+00
DAV:  15    -0.124901718824E+03   -0.65667E-02   -0.14492E-01 99520   0.676E+00    0.757E-01
DAV:  16    -0.124903916775E+03   -0.21980E-02   -0.15452E-02101992   0.152E+00    0.513E-01
DAV:  17    -0.124902715518E+03    0.12013E-02   -0.51300E-03106112   0.112E+00    0.462E-01
DAV:  18    -0.124904376931E+03   -0.16614E-02   -0.60412E-03102696   0.877E-01    0.270E-01
DAV:  19    -0.124904757002E+03   -0.38007E-03   -0.16621E-03103552   0.834E-01    0.113E-01
DAV:  20    -0.124904868795E+03   -0.11179E-03   -0.57656E-04104312   0.233E-01    0.742E-02
DAV:  21    -0.124904848203E+03    0.20591E-04   -0.19066E-04 96536   0.245E-01    0.402E-02
DAV:  22    -0.124904845838E+03    0.23654E-05   -0.69759E-05 85024   0.802E-02    0.219E-02
DAV:  23    -0.124904860443E+03   -0.14605E-04   -0.34919E-05 71960   0.748E-02    0.102E-02
DAV:  24    -0.124904865447E+03   -0.50036E-05   -0.95506E-06 52160   0.500E-02    0.113E-02
DAV:  25    -0.124904864456E+03    0.99070E-06   -0.48176E-06 51136   0.389E-02
   1 F= -.12490486E+03 E0= -.12489385E+03  d E =-.220368E-01  mag=     8.0013

V4O7, as DFT relaxed it:
P-1; a 5.526, b 6.752, c 6.952, α 64.4, β 70.4, γ 75.2
V 2i 0.192 0.097 0.256
V 2i 0.718 0.374 0.413
V 2i 0.285 0.624 0.085
V 2i 0.185 0.094 0.759
O 2i 0.795 0.055 0.435
O 2i 0.826 0.224 0.702
O 2i 0.975 0.828 0.980
O 2i 0.083 0.387 0.259
O 2i 0.473 0.895 0.864
O 2i 0.401 0.532 0.839
O 2i 0.354 0.332 0.591
V has 6 O at 1.76–2.15 Å; V–V contacts of 2.76–2.81 Å.

The relaxation of V4O7 on the coarser k-mesh, printed by the script:
step   energy/eV  volume/Å³  force/(eV/Å)  pressure/GPa  cycles
   1  -267.35477    221.689         0.212        -3.107      31
   2  -267.38738    218.493        0.2953        -0.044      18
   3  -267.35133     217.39        0.3348          1.46      17
   4  -267.40065    218.411        0.1088         0.199      16
   5  -267.40334    218.697        0.0948        -0.169      16
   6  -267.40424    218.507        0.0238         0.071      16

VASP's OSZICAR for V4O7, on the final 7×6×6 k-mesh:
       N       E                     dE             d eps       ncg     rms          rms(c)
DAV:   1     0.580294927386E+04    0.58029E+04   -0.87642E+04 71200   0.236E+03
DAV:   2     0.966248630801E+03   -0.48367E+04   -0.46562E+04 87856   0.138E+03
DAV:   3    -0.126751539902E+03   -0.10930E+04   -0.10155E+04119104   0.841E+02
DAV:   4    -0.371637439283E+03   -0.24489E+03   -0.22780E+03122866   0.445E+02
DAV:   5    -0.409061119835E+03   -0.37424E+02   -0.36077E+02121952   0.191E+02
DAV:   6    -0.414985851799E+03   -0.59247E+01   -0.56692E+01121440   0.510E+01    0.548E+01
DAV:   7    -0.274959521632E+03    0.14003E+03   -0.96069E+01110592   0.111E+02    0.306E+01
DAV:   8    -0.268365411043E+03    0.65941E+01   -0.16867E+02116248   0.109E+02    0.316E+01
DAV:   9    -0.266842614642E+03    0.15228E+01   -0.24027E+01117554   0.584E+01    0.249E+01
DAV:  10    -0.266773029717E+03    0.69585E-01   -0.33800E+00122200   0.125E+01    0.238E+01
DAV:  11    -0.267336331195E+03   -0.56330E+00   -0.34034E+00115232   0.224E+01    0.160E+01
DAV:  12    -0.268502615822E+03   -0.11663E+01   -0.44191E+00122560   0.225E+01    0.131E+01
DAV:  13    -0.268104190309E+03    0.39843E+00   -0.84516E-01120392   0.113E+01    0.108E+01
DAV:  14    -0.267424983585E+03    0.67921E+00   -0.29926E+00117000   0.203E+01    0.504E+00
DAV:  15    -0.267416087598E+03    0.88960E-02   -0.32885E-01121216   0.595E+00    0.343E+00
DAV:  16    -0.267422057859E+03   -0.59703E-02   -0.62932E-02122224   0.225E+00    0.292E+00
DAV:  17    -0.267426719921E+03   -0.46621E-02   -0.12261E-01117536   0.262E+00    0.164E+00
DAV:  18    -0.267420760956E+03    0.59590E-02   -0.42034E-02118112   0.196E+00    0.120E+00
DAV:  19    -0.267422419320E+03   -0.16584E-02   -0.19213E-02113392   0.175E+00    0.702E-01
DAV:  20    -0.267424530887E+03   -0.21116E-02   -0.25730E-02122440   0.139E+00    0.361E-01
DAV:  21    -0.267424549222E+03   -0.18335E-04   -0.77116E-03114784   0.116E+00    0.310E-01
DAV:  22    -0.267424240847E+03    0.30838E-03   -0.20697E-03117016   0.461E-01    0.131E-01
DAV:  23    -0.267424288251E+03   -0.47404E-04   -0.66186E-04118016   0.216E-01    0.718E-02
DAV:  24    -0.267424276716E+03    0.11535E-04   -0.28804E-04 97624   0.172E-01    0.371E-02
DAV:  25    -0.267424304950E+03   -0.28234E-04   -0.22760E-04101008   0.117E-01    0.501E-02
DAV:  26    -0.267424302300E+03    0.26506E-05   -0.57606E-05 68680   0.123E-01
   1 F= -.26742430E+03 E0= -.26740500E+03  d E =-.386045E-01  mag=    11.9993

V3O5, as DFT relaxed it:
C2/c; a 10.005, b 4.962, c 6.983, α 90.0, β 112.2, γ 90.0
V 8f 0.870 0.505 0.280
V 4a 0.000 0.000 0.500
O 8f 0.693 0.649 0.662
O 8f 0.581 0.159 0.444
O 4e 0.000 0.805 0.750
V has 6 O at 1.82–2.13 Å; V–V contacts of 2.78 Å.

The relaxation of V3O5 on the coarser k-mesh, printed by the script:
step   energy/eV  volume/Å³  force/(eV/Å)  pressure/GPa  cycles
   1  -196.16602    162.913           0.2        -3.065      30
   2  -196.23267    160.688        0.1231        -0.276      20
   3    -196.242    160.177        0.0718         0.765      18
   4  -196.24401    160.534        0.0078         0.085      15

VASP's OSZICAR for V3O5, on the final 8×7×5 k-mesh:
       N       E                     dE             d eps       ncg     rms          rms(c)
DAV:   1     0.408842349761E+04    0.40884E+04   -0.64894E+04 59104   0.236E+03
DAV:   2     0.619639077695E+03   -0.34688E+04   -0.33508E+04 73248   0.135E+03
DAV:   3    -0.123617227640E+03   -0.74326E+03   -0.69382E+03 97404   0.789E+02
DAV:   4    -0.276422572357E+03   -0.15281E+03   -0.14289E+03 99790   0.393E+02
DAV:   5    -0.298340241991E+03   -0.21918E+02   -0.21135E+02 97984   0.152E+02
DAV:   6    -0.301927642538E+03   -0.35874E+01   -0.34146E+01 98616   0.414E+01    0.460E+01
DAV:   7    -0.200706402994E+03    0.10122E+03   -0.72456E+01 88728   0.109E+02    0.256E+01
DAV:   8    -0.195853686965E+03    0.48527E+01   -0.10644E+02 94280   0.101E+02    0.261E+01
DAV:   9    -0.195522009206E+03    0.33168E+00   -0.14277E+01 94330   0.479E+01    0.209E+01
DAV:  10    -0.195435746356E+03    0.86263E-01   -0.24374E+00 99584   0.147E+01    0.189E+01
DAV:  11    -0.195961093883E+03   -0.52535E+00   -0.35728E+00 93408   0.193E+01    0.925E+00
DAV:  12    -0.196421875436E+03   -0.46078E+00   -0.73122E-01 97320   0.101E+01    0.700E+00
DAV:  13    -0.196205515179E+03    0.21636E+00   -0.13021E+00 92880   0.170E+01    0.170E+00
DAV:  14    -0.196237018093E+03   -0.31503E-01   -0.18577E-01 98184   0.370E+00    0.130E+00
DAV:  15    -0.196252929254E+03   -0.15911E-01   -0.85106E-02 97592   0.291E+00    0.711E-01
DAV:  16    -0.196257282300E+03   -0.43530E-02   -0.27201E-02100624   0.170E+00    0.370E-01
DAV:  17    -0.196259318288E+03   -0.20360E-02   -0.10792E-02 94664   0.120E+00    0.287E-01
DAV:  18    -0.196259888827E+03   -0.57054E-03   -0.57224E-03 99112   0.858E-01    0.185E-01
DAV:  19    -0.196260403296E+03   -0.51447E-03   -0.23379E-03 98344   0.416E-01    0.164E-01
DAV:  20    -0.196260523561E+03   -0.12026E-03   -0.12999E-03101152   0.321E-01    0.719E-02
DAV:  21    -0.196260613395E+03   -0.89834E-04   -0.47687E-04 93176   0.155E-01    0.480E-02
DAV:  22    -0.196260649196E+03   -0.35801E-04   -0.22048E-04 65008   0.117E-01    0.307E-02
DAV:  23    -0.196260657858E+03   -0.86618E-05   -0.92294E-05 48080   0.861E-02    0.169E-02
DAV:  24    -0.196260673193E+03   -0.15335E-04   -0.65391E-05 60560   0.589E-02    0.980E-03
DAV:  25    -0.196260676558E+03   -0.33648E-05   -0.25006E-05 47376   0.597E-02
   1 F= -.19626068E+03 E0= -.19624280E+03  d E =-.357469E-01  mag=    10.0010

BaV10O17, as DFT relaxed it:
C2/c; a 18.827, b 5.881, c 14.019, α 90.0, β 129.9, γ 90.0
Ba 4e 0.500 0.879 0.250
V 8f 0.768 0.625 0.609
V 8f 0.769 0.125 0.617
V 8f 0.409 0.629 0.585
V 8f 0.589 0.376 0.604
V 8f 0.594 0.878 0.593
O 8f 0.629 0.119 0.712
O 8f 0.641 0.632 0.716
O 8f 0.694 0.370 0.603
O 8f 0.702 0.868 0.610
O 8f 0.328 0.862 0.582
O 8f 0.327 0.393 0.581
O 8f 0.461 0.385 0.540
O 8f 0.465 0.861 0.538
O 4e 0.500 0.373 0.250
Ba has 12 O at 2.80–3.01 Å; V has 6 O at 1.79–2.14 Å; V–V contacts of 2.67 Å.

The relaxation of BaV10O17 on the coarser k-mesh, printed by the script:
step   energy/eV  volume/Å³  force/(eV/Å)  pressure/GPa  cycles
   1  -722.36212    620.039        0.6215        -6.191       5
   2  -723.15679    605.412        0.3443        -2.882      22
   3  -723.23624      591.5        0.4894         1.429      20
   4  -723.31097    594.104        0.2902         0.527      20
   5  -723.31597    597.069        0.1263        -0.554      19
   6  -723.32904    595.798        0.0789        -0.152      17
   7  -723.32952    594.806        0.0521         0.259      16
   8  -723.33244    595.395        0.0146         0.058      18

VASP's OSZICAR for BaV10O17, on the final 4×3×2 k-mesh:
       N       E                     dE             d eps       ncg     rms          rms(c)
DAV:   1    -0.723304010564E+03   -0.72330E+03   -0.48552E-04 26550   0.111E-01    0.527E-02
DAV:   2    -0.723304000759E+03    0.98051E-05   -0.69839E-05 15470   0.649E-02    0.305E-02
DAV:   3    -0.723303993425E+03    0.73342E-05   -0.15470E-05 14080   0.433E-02    0.105E-02
DAV:   4    -0.723303994061E+03   -0.63594E-06   -0.15382E-05 13940   0.424E-02    0.842E-03
DAV:   5    -0.723303994930E+03   -0.86912E-06   -0.95549E-06 13190   0.287E-02
   1 F= -.72330399E+03 E0= -.72330399E+03  d E =-.138841E-05  mag=    36.0000

BaV6O11, as DFT relaxed it:
P63/mmc; a 5.791, b 5.791, c 13.172, α 90.0, β 90.0, γ 120.0
Ba 2c 0.667 0.333 0.750
V 2d 0.667 0.333 0.250
V 4e 0.000 0.000 0.647
V 6g 0.500 0.000 0.000
O 4f 0.667 0.333 0.086
O 6h 0.850 0.701 0.250
O 12k 0.830 0.659 0.579
Ba has 12 O at 2.78–2.90 Å; V has 5 or 6 O at 1.84–2.16 Å, not counting any longer bonds; V–V contacts of 2.71–2.90 Å.

The relaxation of BaV6O11 on the coarser k-mesh, printed by the script:
step   energy/eV  volume/Å³  force/(eV/Å)  pressure/GPa  cycles
   1  -473.74384    386.912        0.2865        -2.473       5
   2  -473.79761    382.748        0.1267         0.078      14
   3  -473.80113    382.673        0.0568         0.046      16
   4   -473.8025    382.533        0.0185          0.03      15

VASP's OSZICAR for BaV6O11, on the final 7×7×3 k-mesh:
       N       E                     dE             d eps       ncg     rms          rms(c)
DAV:   1    -0.473837557603E+03   -0.47384E+03   -0.32183E-04 17600   0.111E-01    0.640E-02
DAV:   2    -0.473837543342E+03    0.14261E-04   -0.40769E-05 10694   0.684E-02    0.185E-02
DAV:   3    -0.473837545803E+03   -0.24607E-05   -0.30698E-05 11936   0.332E-02    0.562E-03
DAV:   4    -0.473837546253E+03   -0.44992E-06   -0.56627E-06 10272   0.320E-02    0.439E-03
DAV:   5    -0.473837546815E+03   -0.56173E-06   -0.34420E-06  9816   0.219E-02
   1 F= -.47383755E+03 E0= -.47380509E+03  d E =-.649117E-01  mag=    20.0000

SrVO3, as DFT relaxed it:
Pm-3m; a 3.831, b 3.831, c 3.831, α 90.0, β 90.0, γ 90.0
Sr 1a 0.000 0.000 0.000
V 1b 0.500 0.500 0.500
O 3c 0.500 0.000 0.500
Sr has 12 O at 2.71 Å; V has 6 O at 1.92 Å.

The relaxation of SrVO3 on the coarser k-mesh, printed by the script:
step  energy/eV  volume/Å³  force/(eV/Å)  pressure/GPa  cycles
   1  -68.22644     56.382             0        -1.158       5
   2  -68.22771     56.064             0        -0.023      13
   3  -68.24073     56.064             0         0.536      22
   4  -68.24087     56.208             0         0.028      13

VASP's OSZICAR for SrVO3, on the final 9×9×9 k-mesh:
       N       E                     dE             d eps       ncg     rms          rms(c)
DAV:   1     0.462917165330E+03    0.46292E+03   -0.25032E+04  8968   0.142E+03
DAV:   2    -0.649555982133E+02   -0.52787E+03   -0.47109E+03  8768   0.649E+02
DAV:   3    -0.996035824895E+02   -0.34648E+02   -0.34130E+02  9608   0.173E+02
DAV:   4    -0.100520284456E+03   -0.91670E+00   -0.91479E+00  9336   0.293E+01
DAV:   5    -0.100566790853E+03   -0.46506E-01   -0.46495E-01  8376   0.590E+00
DAV:   6    -0.100569644736E+03   -0.28539E-02   -0.28537E-02  9640   0.180E+00    0.239E+01
DAV:   7    -0.710021979409E+02    0.29567E+02   -0.79221E+00  9176   0.530E+01    0.139E+01
DAV:   8    -0.692575613787E+02    0.17446E+01   -0.17239E+01 10664   0.594E+01    0.153E+01
DAV:   9    -0.684559937360E+02    0.80157E+00   -0.20243E+00 10352   0.252E+01    0.105E+01
DAV:  10    -0.685717667010E+02   -0.11577E+00   -0.16250E-01 10256   0.619E+00    0.898E+00
DAV:  11    -0.686417648703E+02   -0.69998E-01   -0.34770E+00  9872   0.392E+01    0.501E+00
DAV:  12    -0.682532845379E+02    0.38848E+00   -0.47043E-01 10600   0.111E+01    0.156E+00
DAV:  13    -0.682369623886E+02    0.16322E-01   -0.85723E-02 10392   0.431E+00    0.105E+00
DAV:  14    -0.682453840141E+02   -0.84216E-02   -0.10536E-02  9104   0.976E-01    0.787E-01
DAV:  15    -0.682455853947E+02   -0.20138E-03   -0.17656E-03  8448   0.515E-01    0.393E-01
DAV:  16    -0.682453632430E+02    0.22215E-03   -0.36296E-04  9584   0.333E-01    0.255E-01
DAV:  17    -0.682451975684E+02    0.16567E-03   -0.23607E-04  9224   0.296E-01    0.144E-01
DAV:  18    -0.682450690919E+02    0.12848E-03   -0.34478E-04  9648   0.363E-01    0.736E-02
DAV:  19    -0.682450854354E+02   -0.16343E-04   -0.19369E-05  9520   0.509E-02    0.546E-02
DAV:  20    -0.682450882512E+02   -0.28158E-05   -0.28391E-06  4928   0.344E-02    0.513E-02
DAV:  21    -0.682451010301E+02   -0.12779E-04   -0.20303E-05  8288   0.512E-02    0.418E-02
DAV:  22    -0.682451014819E+02   -0.45177E-06   -0.72708E-07  4624   0.135E-02
   1 F= -.68245101E+02 E0= -.68240872E+02  d E =-.845969E-02  mag=     0.9889

BaVO3, as DFT relaxed it:
R-3m; a 5.679, b 5.679, c 27.475, α 90.0, β 90.0, γ 120.0
Ba 6c 0.000 0.000 0.285
Ba 6c 0.000 0.000 0.129
V 3a 0.000 0.000 0.000
V 6c 0.333 0.667 0.074
V 3b 0.333 0.667 0.167
O 18h 0.497 0.995 0.293
O 18h 0.636 0.818 0.210
Ba has 12 O at 2.74–2.95 Å; V has 6 O at 1.85–2.02 Å; V–V contacts of 2.55 Å.

The relaxation of BaVO3 on the coarser k-mesh, printed by the script:
step   energy/eV  volume/Å³  force/(eV/Å)  pressure/GPa  cycles
   1  -302.96695    252.897        0.4408         1.387      45
   2  -302.63685    257.984        1.4145         1.324      17
   3  -302.98527    257.259        0.2237        -0.662      16
   4  -302.99769    255.973        0.0155        -0.017      14
   5  -302.99798    255.821        0.0037         0.089      16

VASP's OSZICAR for BaVO3, on the final 7×7×4 k-mesh:
       N       E                     dE             d eps       ncg     rms          rms(c)
DAV:   1     0.386947064279E+04    0.38695E+04   -0.73137E+04 28048   0.210E+03
DAV:   2     0.688349869532E+03   -0.31811E+04   -0.30148E+04 42688   0.120E+03
DAV:   3    -0.185728400541E+03   -0.87408E+03   -0.82933E+03 51017   0.691E+02
DAV:   4    -0.384871140654E+03   -0.19914E+03   -0.19195E+03 51360   0.299E+02
DAV:   5    -0.414150270791E+03   -0.29279E+02   -0.28533E+02 51360   0.152E+02
DAV:   6    -0.419209649030E+03   -0.50594E+01   -0.48905E+01 51360   0.579E+01    0.478E+01
DAV:   7    -0.309936145652E+03    0.10927E+03   -0.78825E+01 47416   0.912E+01    0.269E+01
DAV:   8    -0.305725510877E+03    0.42106E+01   -0.13199E+02 48552   0.902E+01    0.282E+01
DAV:   9    -0.303047595872E+03    0.26779E+01   -0.27234E+01 48400   0.786E+01    0.207E+01
DAV:  10    -0.303252420275E+03   -0.20482E+00   -0.30960E+00 50624   0.150E+01    0.210E+01
DAV:  11    -0.302893445172E+03    0.35898E+00   -0.68764E-01 49592   0.928E+00    0.202E+01
DAV:  12    -0.303114426823E+03   -0.22098E+00   -0.37964E-01 48704   0.513E+00    0.193E+01
DAV:  13    -0.311427319126E+03   -0.83129E+01   -0.26722E+01 48584   0.592E+01    0.247E+01
DAV:  14    -0.308199680751E+03    0.32276E+01   -0.27720E+00 48288   0.164E+01    0.257E+01
DAV:  15    -0.304120008562E+03    0.40797E+01   -0.55145E+00 47208   0.206E+01    0.147E+01
DAV:  16    -0.303603442924E+03    0.51657E+00   -0.94483E-01 50696   0.802E+00    0.112E+01
DAV:  17    -0.303563257804E+03    0.40185E-01   -0.88733E-02 49808   0.320E+00    0.109E+01
DAV:  18    -0.303211420606E+03    0.35184E+00   -0.46180E-01 47512   0.549E+00    0.682E+00
DAV:  19    -0.303112176069E+03    0.99245E-01   -0.17958E-01 50064   0.300E+00    0.468E+00
DAV:  20    -0.303122457210E+03   -0.10281E-01   -0.11601E-02 47912   0.121E+00    0.487E+00
DAV:  21    -0.303008613019E+03    0.11384E+00   -0.23577E-01 48816   0.477E+00    0.250E+00
DAV:  22    -0.303004076848E+03    0.45362E-02   -0.42529E-02 50512   0.162E+00    0.195E+00
DAV:  23    -0.303007212027E+03   -0.31352E-02   -0.13036E-02 49816   0.931E-01    0.201E+00
DAV:  24    -0.303002083082E+03    0.51289E-02   -0.92865E-03 47336   0.946E-01    0.128E+00
DAV:  25    -0.302998618373E+03    0.34647E-02   -0.23215E-02 47448   0.108E+00    0.363E-01
DAV:  26    -0.302999155432E+03   -0.53706E-03   -0.28736E-03 50504   0.434E-01    0.291E-01
DAV:  27    -0.302999510374E+03   -0.35494E-03   -0.95802E-04 46040   0.316E-01    0.162E-01
DAV:  28    -0.302999570420E+03   -0.60046E-04   -0.29328E-04 47264   0.178E-01    0.806E-02
DAV:  29    -0.302999622782E+03   -0.52361E-04   -0.36306E-04 46992   0.177E-01    0.104E-01
DAV:  30    -0.302999641048E+03   -0.18266E-04   -0.71007E-05 36656   0.966E-02    0.989E-02
DAV:  31    -0.302999626131E+03    0.14917E-04   -0.82664E-05 39536   0.704E-02    0.465E-02
DAV:  32    -0.302999621054E+03    0.50763E-05   -0.15416E-05 23400   0.417E-02
   1 F= -.30299962E+03 E0= -.30298999E+03  d E =-.192540E-01  mag=     3.9963

V2Pb2O7, as DFT relaxed it:
P21/c; a 7.055, b 7.098, c 13.377, α 90.0, β 106.2, γ 90.0
V 4e 0.387 0.677 0.085
V 4e 0.206 0.939 0.892
Pb 4e 0.666 0.815 0.843
Pb 4e 0.951 0.595 0.134
O 4e 0.603 0.917 0.654
O 4e 0.705 0.177 0.842
O 4e 0.784 0.501 0.952
O 4e 0.593 0.300 0.529
O 4e 0.850 0.882 0.038
O 4e 0.003 0.699 0.341
O 4e 0.724 0.974 0.208
V has 4 O at 1.66–1.80 Å; Pb has 7 or 8 O at 2.39–2.86 Å.

The relaxation of V2Pb2O7 on the coarser k-mesh, printed by the script:
step   energy/eV  volume/Å³  force/(eV/Å)  pressure/GPa  cycles
   1   -830.2487    673.315        0.4389        -3.207      10
   2  -830.37883    659.935         0.455        -2.553      12
   3  -830.50733    641.246         0.229        -0.103      13
   4  -830.54246    642.093        0.0784         0.265      12
   5   -830.5488    643.234        0.0359         0.003      12

VASP's OSZICAR for V2Pb2O7, on the final 4×3×2 k-mesh:
       N       E                     dE             d eps       ncg     rms          rms(c)
DAV:   1    -0.831500160209E+03   -0.83150E+03   -0.95122E+00 10448   0.283E+01    0.750E+00
DAV:   2    -0.831757883867E+03   -0.25772E+00   -0.46112E+00 11344   0.339E+01    0.908E+00
DAV:   3    -0.830528277474E+03    0.12296E+01   -0.10500E+00 10192   0.212E+01    0.118E+00
DAV:   4    -0.830553187885E+03   -0.24910E-01   -0.26796E-01 11904   0.286E+00    0.711E-01
DAV:   5    -0.830551970443E+03    0.12174E-02   -0.53474E-02 11440   0.168E+00    0.468E-01
DAV:   6    -0.830550405929E+03    0.15645E-02   -0.76397E-03 11240   0.779E-01    0.232E-01
DAV:   7    -0.830549971246E+03    0.43468E-03   -0.24870E-03 10800   0.410E-01    0.117E-01
DAV:   8    -0.830549891839E+03    0.79407E-04   -0.11945E-03 10192   0.269E-01    0.555E-02
DAV:   9    -0.830549898971E+03   -0.71320E-05   -0.23458E-04  9256   0.124E-01    0.468E-02
DAV:  10    -0.830549891640E+03    0.73307E-05   -0.16743E-05  4960   0.452E-02
   1 F= -.83054989E+03 E0= -.83054989E+03  d E =-.411996E-20

Sr2V3O9, as DFT relaxed it:
Cc; a 7.529, b 16.193, c 6.912, α 90.0, β 120.0, γ 90.0
Sr 4a 0.001 0.874 0.249
Sr 4a 0.498 0.952 0.248
V 4a 0.499 0.579 0.249
V 4a 0.000 0.660 0.251
V 4a 0.718 0.755 0.467
O 4a 0.335 0.519 0.281
O 4a 0.663 0.518 0.219
O 4a 0.114 0.599 0.478
O 4a 0.886 0.597 0.026
O 4a 0.830 0.726 0.273
O 4a 0.170 0.724 0.223
O 4a 0.499 0.787 0.256
O 4a 0.643 0.640 0.487
O 4a 0.358 0.639 0.008
Sr has 8 or 9 O at 2.52–2.81 Å; V has 4 or 6 O at 1.65–2.17 Å, not counting any longer bonds.

The relaxation of Sr2V3O9 on the coarser k-mesh, printed by the script:
step   energy/eV  volume/Å³  force/(eV/Å)  pressure/GPa  cycles
   1  -360.81476    371.601        0.5169        -2.879      25
   2   -360.8818    364.902        0.0758        -0.134      12
   3  -360.88122    364.537         0.029         0.189      26
   4  -360.88224     364.85        0.0159         0.032      19

VASP's OSZICAR for Sr2V3O9, on the final 4×4×3 k-mesh:
       N       E                     dE             d eps       ncg     rms          rms(c)
DAV:   1     0.564540717098E+04    0.56454E+04   -0.10752E+05 16312   0.202E+03
DAV:   2     0.848188830984E+03   -0.47972E+04   -0.45998E+04 22800   0.121E+03
DAV:   3    -0.271302485308E+03   -0.11195E+04   -0.10310E+04 28444   0.671E+02
DAV:   4    -0.509032270028E+03   -0.23773E+03   -0.22956E+03 28608   0.364E+02
DAV:   5    -0.541922751558E+03   -0.32890E+02   -0.32475E+02 28512   0.126E+02
DAV:   6    -0.546906968662E+03   -0.49842E+01   -0.49149E+01 28640   0.360E+01    0.660E+01
DAV:   7    -0.368069636915E+03    0.17884E+03   -0.12140E+02 26592   0.109E+02    0.343E+01
DAV:   8    -0.365826599882E+03    0.22430E+01   -0.14907E+02 28000   0.100E+02    0.364E+01
DAV:   9    -0.362703013245E+03    0.31236E+01   -0.23094E+01 26968   0.544E+01    0.300E+01
DAV:  10    -0.361853058482E+03    0.84995E+00   -0.25585E+00 28496   0.120E+01    0.300E+01
DAV:  11    -0.361955444920E+03   -0.10239E+00   -0.24576E+00 25296   0.120E+01    0.117E+01
DAV:  12    -0.360974980271E+03    0.98046E+00   -0.22636E+00 27848   0.246E+01    0.914E+00
DAV:  13    -0.360993888447E+03   -0.18908E-01   -0.43770E-01 28864   0.545E+00    0.897E+00
DAV:  14    -0.360948618593E+03    0.45270E-01   -0.46241E-02 27848   0.162E+00    0.755E+00
DAV:  15    -0.360902862514E+03    0.45756E-01   -0.18530E-01 27384   0.310E+00    0.342E+00
DAV:  16    -0.360888869603E+03    0.13993E-01   -0.33964E-01 28408   0.390E+00    0.874E-01
DAV:  17    -0.360885911087E+03    0.29585E-02   -0.56709E-02 27928   0.173E+00    0.810E-01
DAV:  18    -0.360888199396E+03   -0.22883E-02   -0.50080E-03 27472   0.618E-01    0.531E-01
DAV:  19    -0.360888902989E+03   -0.70359E-03   -0.33211E-03 27440   0.385E-01    0.323E-01
DAV:  20    -0.360889235354E+03   -0.33236E-03   -0.51472E-04 27112   0.177E-01    0.392E-01
DAV:  21    -0.360888949543E+03    0.28581E-03   -0.39869E-04 24728   0.125E-01    0.217E-01
DAV:  22    -0.360888804830E+03    0.14471E-03   -0.44334E-04 24752   0.112E-01    0.596E-02
DAV:  23    -0.360888801174E+03    0.36566E-05   -0.99492E-06 12352   0.501E-02
   1 F= -.36088880E+03 E0= -.36088880E+03  d E =-.257022E-14  mag=     2.0001

BaV4O9, as DFT relaxed it:
P2/c; a 7.679, b 4.980, c 9.283, α 90.0, β 111.8, γ 90.0
Ba 2e 0.000 0.332 0.750
V 4g 0.695 0.755 0.847
V 4g 0.569 0.248 0.950
O 2f 0.500 0.041 0.750
O 4g 0.670 0.905 0.032
O 4g 0.584 0.424 0.146
O 4g 0.893 0.135 0.347
O 4g 0.767 0.584 0.442
Ba has 12 O at 2.73–3.21 Å; V has 5 or 6 O at 1.62–2.05 Å, not counting any longer bonds; V–V contacts of 2.87 Å.

The relaxation of BaV4O9 on the coarser k-mesh, printed by the script:
step   energy/eV  volume/Å³  force/(eV/Å)  pressure/GPa  cycles
   1   -364.9096    336.952        0.6221        -2.095      34
   2  -365.06861    332.964        0.3749        -0.813      15
   3  -365.10022    328.622        0.1993         0.613      15
   4  -365.10777     329.19         0.052         0.155      15
   5  -365.10868    329.659        0.0249        -0.029      15

VASP's OSZICAR for BaV4O9, on the final 5×3×3 k-mesh:
       N       E                     dE             d eps       ncg     rms          rms(c)
DAV:   1     0.645335196509E+04    0.64534E+04   -0.10620E+05  9928   0.220E+03
DAV:   2     0.118077295570E+04   -0.52726E+04   -0.49999E+04 14104   0.134E+03
DAV:   3    -0.158443615688E+03   -0.13392E+04   -0.12567E+04 17452   0.840E+02
DAV:   4    -0.482103920873E+03   -0.32366E+03   -0.30847E+03 17976   0.451E+02
DAV:   5    -0.532405037327E+03   -0.50301E+02   -0.48928E+02 18000   0.155E+02
DAV:   6    -0.541969283723E+03   -0.95642E+01   -0.92046E+01 18000   0.621E+01    0.621E+01
DAV:   7    -0.371818374535E+03    0.17015E+03   -0.11995E+02 16368   0.114E+02    0.342E+01
DAV:   8    -0.371150583223E+03    0.66779E+00   -0.22281E+02 17040   0.113E+02    0.410E+01
DAV:   9    -0.369994051789E+03    0.11565E+01   -0.44159E+01 16808   0.777E+01    0.348E+01
DAV:  10    -0.368141267014E+03    0.18528E+01   -0.53599E+00 18000   0.168E+01    0.336E+01
DAV:  11    -0.377869958114E+03   -0.97287E+01   -0.69552E+00 16424   0.362E+01    0.412E+01
DAV:  12    -0.369164964777E+03    0.87050E+01   -0.58279E+00 17730   0.412E+01    0.210E+01
DAV:  13    -0.365284239781E+03    0.38807E+01   -0.15880E+01 17336   0.477E+01    0.168E+01
DAV:  14    -0.365752072108E+03   -0.46783E+00   -0.52959E+00 17848   0.278E+01    0.132E+01
DAV:  15    -0.365780859141E+03   -0.28787E-01   -0.11986E+00 17176   0.133E+01    0.831E+00
DAV:  16    -0.365230674369E+03    0.55018E+00   -0.55496E-01 17080   0.118E+01    0.430E+00
DAV:  17    -0.365087810938E+03    0.14286E+00   -0.47743E-01 17736   0.876E+00    0.255E+00
DAV:  18    -0.365113346872E+03   -0.25536E-01   -0.12488E-01 17872   0.352E+00    0.184E+00
DAV:  19    -0.365118882316E+03   -0.55354E-02   -0.21412E-02 17656   0.136E+00    0.116E+00
DAV:  20    -0.365108427214E+03    0.10455E-01   -0.36316E-02 17920   0.196E+00    0.711E-01
DAV:  21    -0.365109002661E+03   -0.57545E-03   -0.14584E-02 17280   0.132E+00    0.526E-01
DAV:  22    -0.365108139163E+03    0.86350E-03   -0.19544E-03 17960   0.466E-01    0.330E-01
DAV:  23    -0.365107796447E+03    0.34272E-03   -0.14064E-03 17464   0.328E-01    0.150E-01
DAV:  24    -0.365107631803E+03    0.16464E-03   -0.91789E-04 17432   0.264E-01    0.146E-01
DAV:  25    -0.365107681285E+03   -0.49482E-04   -0.33576E-04 16480   0.210E-01    0.389E-02
DAV:  26    -0.365107678257E+03    0.30281E-05   -0.26029E-05  8248   0.799E-02
   1 F= -.36510768E+03 E0= -.36510768E+03  d E =-.328539E-10  mag=     8.0010
